# The study of self-trapping for S2: K2NaCa6Ta6Tl2CuO24

Its other runs
| Program | Run | Functional | Cutoff or basis | Atoms | k-mesh | Energy (eV) | Levels round the gap (eV) |
| --- | --- | --- | --- | --- | --- | --- | --- |
| VASP | supercell | pbesol | 300 eV | 84 | one point | −676.31452 | 1.298 1.300 4.610 4.622 |
| VASP | supercell | r2scan+rvv10 | 420 eV | 84 | one point | −1441.09085 | 1.063 1.077 4.541 4.560 |
| VASP | neutral supercell distorted for a carrier | pbesol | 300 eV | 84 | one point | −675.82337 | 2.064 2.230 4.501 4.754 |
| VASP | neutral supercell distorted for a carrier | pbesol | 300 eV | 84 | one point | −675.22904 | 1.629 2.279 4.554 4.578 |
| VASP | neutral supercell distorted for a carrier | pbesol | 300 eV | 84 | one point | −675.86024 | 1.729 2.106 4.503 4.752 |
| VASP | neutral supercell distorted for a carrier | pbesol | 300 eV | 84 | one point | −675.81440 | 2.053 2.230 4.502 4.761 |
| VASP | neutral supercell distorted for a carrier | pbesol | 300 eV | 84 | one point | −675.37558 | 1.328 1.877 4.530 4.649 |
| VASP | neutral supercell distorted for a carrier | pbesol | 300 eV | 84 | one point | −675.40871 | 1.300 1.905 4.537 4.607 |
| VASP | neutral supercell distorted for a carrier | pbesol | 300 eV | 84 | one point | −675.81212 | 1.807 2.159 4.494 4.760 |
| VASP | neutral supercell distorted for a carrier | r2scan+rvv10 | 420 eV | 84 | one point | −1440.58928 | 1.777 1.952 4.425 4.696 |
| VASP | neutral supercell distorted for a carrier | r2scan+rvv10 | 420 eV | 84 | one point | −1440.55545 | 1.644 2.034 4.422 4.719 |
| VASP | supercell | pbesol | 300 eV | 84 | one point | −676.31423 | 1.294 1.296 4.605 4.618 |
| VASP | supercell | pbesol | 300 eV | 84 | one point | −676.31363 | 1.297 1.301 4.609 4.621 |
